# A shear to the peak of the stress for F1-1: Mg5Sn4O2F14

Its self-consistent runs, the preliminary ones and those for corrections included. Energies and band edges depend on the cutoff and k-points, and different programs and functionals share no zero. A gap that is reported also takes in k-points off these meshes
| Program | Functional | Cutoff (eV) | Cell | Å³/atom | k-points | Energy (eV) | Band edges on its mesh (eV) | Pressure (GPa) | Largest force (eV/Å) |
| --- | --- | --- | --- | --- | --- | --- | --- | --- | --- |
| Our DFT code | r2scan+rvv10 | 500 | Mg10Sn8O4F28 | 13.761 | 10 | −92550.53929 | 5.9992 8.3716 | 0.011 | 0.0086 |
| Our DFT code | r2scan+rvv10 | 500 | Mg10Sn8O4F28 | 13.761 | 36 | −92550.53942 | 6.0020 8.3715 | 0.011 | 0.0087 |
| Our DFT code | r2scan+rvv10 | 500 | Mg10Sn8O4F28 | 13.761 | 13 | −92550.52859 | 6.0011 8.3703 | 0.027 | 0.0010 |
| Our DFT code | r2scan+rvv10 | 500 | Mg10Sn8O4F28 | 13.899 | 13 | −92550.51177 | 5.8628 8.3043 | −0.446 | 0.0007 |
| Our DFT code | r2scan+rvv10 | 500 | Mg10Sn8O4F28 | 13.899 | 13 | −92550.50610 | 5.8532 8.2735 | −0.482 | 0.0015 |
| Our DFT code | r2scan+rvv10 | 500 | Mg10Sn8O4F28 | 13.899 | 13 | −92550.51302 | 5.8616 8.2299 | −0.387 | 0.0013 |
| Our DFT code | r2scan+rvv10 | 500 | Mg10Sn8O4F28 | 13.761 | 13 | −92550.51947 | 6.0131 8.3664 | 0.077 | 0.0014 |
| Our DFT code | r2scan+rvv10 | 500 | Mg10Sn8O4F28 | 13.761 | 13 | −92550.52645 | 5.9961 8.3918 | 0.016 | 0.0016 |
| Our DFT code | r2scan+rvv10 | 500 | Mg10Sn8O4F28 | 13.768 | 13 | −92550.52872 | 5.9918 8.3695 | −0.001 | 0.0018 |
| Our DFT code | r2scan+rvv10 | 500 | Mg10Sn8O4F28 | 13.791 | 13 | −92550.37151 | 5.9695 8.3319 | 0.033 | 0.0011 |
| Our DFT code | r2scan+rvv10 | 500 | Mg10Sn8O4F28 | 13.801 | 13 | −92550.37220 | 5.9579 8.3205 | 0.005 | 0.0016 |
| Our DFT code | r2scan+rvv10 | 500 | Mg10Sn8O4F28 | 13.802 | 13 | −92550.37235 | 5.9557 8.3218 | −0.004 | 0.0010 |
| Our DFT code | r2scan+rvv10 | 500 | Mg10Sn8O4F28 | 13.846 | 13 | −92549.91189 | 5.8883 8.2039 | 0.140 | 0.0012 |
| Our DFT code | r2scan+rvv10 | 500 | Mg10Sn8O4F28 | 13.870 | 13 | −92549.93665 | 5.8185 8.1708 | −0.158 | 0.0015 |
| Our DFT code | r2scan+rvv10 | 500 | Mg10Sn8O4F28 | 13.871 | 13 | −92549.93635 | 5.8040 8.2646 | −0.318 | 0.0013 |
| Our DFT code | r2scan+rvv10 | 500 | Mg10Sn8O4F28 | 13.856 | 13 | −92549.94594 | 5.8259 8.2155 | −0.174 | 0.0005 |
| Our DFT code | r2scan+rvv10 | 500 | Mg10Sn8O4F28 | 13.842 | 13 | −92549.94657 | 5.8402 8.2282 | −0.132 | 0.0015 |
| Our DFT code | r2scan+rvv10 | 500 | Mg10Sn8O4F28 | 13.798 | 13 | −92549.94666 | 5.8846 8.2677 | 0.001 | 0.0009 |
| Our DFT code | r2scan+rvv10 | 500 | Mg10Sn8O4F28 | 13.793 | 13 | −92549.19499 | 5.8531 8.4224 | 0.195 | 0.0011 |
| Our DFT code | r2scan+rvv10 | 500 | Mg10Sn8O4F28 | 13.877 | 13 | −92549.25036 | 5.7681 8.2446 | 0.064 | 0.0016 |
| Our DFT code | r2scan+rvv10 | 500 | Mg10Sn8O4F28 | 13.916 | 13 | −92549.25377 | 5.7305 8.1600 | −0.009 | 0.0005 |
| Our DFT code | r2scan+rvv10 | 500 | Mg10Sn8O4F28 | 14.033 | 13 | −92548.31281 | 5.5768 8.0713 | 0.014 | 0.0070 |
| Our DFT code | r2scan+rvv10 | 500 | Mg10Sn8O4F28 | 14.038 | 13 | −92548.30783 | 5.5737 8.0606 | −0.011 | 0.0031 |
| Our DFT code | r2scan+rvv10 | 500 | Mg10Sn8O4F28 | 14.161 | 13 | −92548.59938 | 5.7574 8.2242 | −0.974 | 0.0077 |
| Our DFT code | r2scan+rvv10 | 500 | Mg10Sn8O4F28 | 14.005 | 13 | −92548.80832 | 5.8753 8.3945 | −0.533 | 0.0100 |
| Our DFT code | r2scan+rvv10 | 500 | Mg10Sn8O4F28 | 13.816 | 13 | −92549.03887 | 5.8800 8.5610 | −0.333 | 0.0032 |
| Our DFT code | r2scan+rvv10 | 500 | Mg10Sn8O4F28 | 13.649 | 13 | −92549.15529 | 5.9760 8.7130 | 0.046 | 0.0103 |
| Our DFT code | r2scan+rvv10 | 500 | Mg10Sn8O4F28 | 13.621 | 13 | −92549.17077 | 5.9660 8.7300 | 0.060 | 0.0092 |
| Our DFT code | r2scan+rvv10 | 500 | Mg10Sn8O4F28 | 13.631 | 13 | −92549.16468 | 5.9575 8.7186 | 0.029 | 0.0092 |
| Our DFT code | r2scan+rvv10 | 500 | Mg10Sn8O4F28 | 13.635 | 13 | −92549.16013 | 5.9563 8.7175 | 0.017 | 0.0100 |
| Our DFT code | r2scan+rvv10 | 500 | Mg10Sn8O4F28 | 13.639 | 13 | −92549.16004 | 5.9507 8.7134 | −0.013 | 0.0095 |
| Our DFT code | r2scan+rvv10 | 500 | Mg10Sn8O4F28 | 13.637 | 13 | −92549.16009 | 5.9533 8.7154 | 0.001 | 0.0097 |
| Our DFT code | r2scan+rvv10 | 500 | Mg10Sn8O4F28 | 13.977 | 13 | −92548.80886 | 5.6474 8.1087 | −0.015 | 0.0053 |
| Our DFT code | r2scan+rvv10 | 500 | Mg10Sn8O4F28 | 14.100 | 13 | −92548.81240 | 5.8426 8.2838 | −0.863 | 0.0066 |
| Our DFT code | r2scan+rvv10 | 500 | Mg10Sn8O4F28 | 13.965 | 13 | −92549.00578 | 5.9417 8.4410 | −0.495 | 0.0089 |
| Our DFT code | r2scan+rvv10 | 500 | Mg10Sn8O4F28 | 13.802 | 13 | −92549.21813 | 5.9403 8.6041 | −0.339 | 0.0051 |
| Our DFT code | r2scan+rvv10 | 500 | Mg10Sn8O4F28 | 13.651 | 13 | −92549.32065 | 6.0190 8.7525 | 0.001 | 0.0099 |
| Our DFT code | r2scan+rvv10 | 500 | Mg10Sn8O4F28 | 13.613 | 13 | −92549.33874 | 6.0058 8.7733 | −0.014 | 0.0098 |
| Our DFT code | r2scan+rvv10 | 500 | Mg10Sn8O4F28 | 13.604 | 13 | −92549.33638 | 6.0188 8.7801 | 0.024 | 0.0039 |
| Our DFT code | r2scan+rvv10 | 500 | Mg10Sn8O4F28 | 13.608 | 13 | −92549.33363 | 6.0172 8.7779 | 0.010 | 0.0062 |
| Our DFT code | r2scan+rvv10 | 500 | Mg10Sn8O4F28 | 13.610 | 13 | −92549.33355 | 6.0148 8.7765 | −0.002 | 0.0079 |
| Our DFT code | r2scan+rvv10 | 500 | Mg10Sn8O4F28 | 14.008 | 13 | −92548.56475 | 5.6072 8.0830 | −0.017 | 0.0036 |
| Our DFT code | r2scan+rvv10 | 500 | Mg10Sn8O4F28 | 14.069 | 13 | −92548.03962 | 5.5394 8.0407 | −0.004 | 0.0064 |
| Our DFT code | r2scan+rvv10 | 500 | Mg10Sn8O4F28 | 14.067 | 13 | −92548.03828 | 5.5412 8.0422 | −0.001 | 0.0089 |
